# Local structure and the atoms' vibrations: CsAl3HgH12, polymorph S21

The nominal charges in CsAl3HgH12 are Cs +1, Al +3, Hg +2 and H -1.

Local structure and the atoms' vibrations of polymorph S21: near contacts, from the learned potential's harmonic phonons
| Pair | Contacts in the primitive cell | Mean length (Å) | Static variance (Å²) | Thermal σ² at 20 K (Å²) | At 300 K | Range of lengths (Å) | Range of σ² at 300 K |
| --- | --- | --- | --- | --- | --- | --- | --- |
| H–H | 2 | 0.748 | 0.0000 | 0.0078 | 0.0078 | 0.747 to 0.749 | 0.0077 to 0.0078 |
| Al–H | 36 | 1.718 | 0.0011 | 0.0119 | 0.0125 | 1.633 to 1.779 | 0.0104 to 0.0148 |
| Cs–H | 18 | 3.095 | 0.0410 | 0.0349 | 0.0725 | 2.734 to 3.389 | 0.0273 to 0.1566 |
| Hg–H | 1 | 2.342 | 0.0000 | 0.0192 | 0.0342 | 2.342 to 2.342 | 0.0342 to 0.0342 |

The atoms' vibrations in S21, where β is the reduced partition function ratio for a nominal isotope one unit heavier than the element's mean mass
| Element | Kinetic energy at 300 K (meV) | Mean force constant (N/m) | 1000 ln β per mass unit at 300 K | At 600 K |
| --- | --- | --- | --- | --- |
| H | 106.48 | 104 | 1304.28 | 457.97 |
| Al | 47.66 | 239 | 12.28 | 3.55 |
| Cs | 39.04 | 28 | 0.08 | 0.02 |
| Hg | 38.87 | 15 | 0.02 | 0.00 |

Limits and warnings
The motion is harmonic, so the peaks are symmetric. These values have no error bar of their own.
For these phonons DFT's structure of S21 was relaxed afresh in the learned potential, which changed it by 4.0% in volume and up to 0.35 Å in an atom's place. The phonons are those of the result, which can differ from the search's structure too.
With the force constants interpolated between the supercell's own wave vectors, S21 has imaginary modes down to 0.40i THz, which are left out of any sum that meets them. At q = (1, 0, 0) in the conventional cell's reciprocal axes, interpolation gives 0.40i THz, and a supercell that holds that wave vector gives 0.25 THz. So that mode is an artefact of the interpolation. False softness tends to overstate the atoms' thermal motion, and makes other values that hang on the lowest modes less sure.
In S21 70% of the rms force at 100 K isn't harmonic, so its values at that temperature and above are rough.
No separate long-range electric term is added to the phonons, so the splitting of longitudinal from transverse optical modes is missing at Γ and rough near it.
The Cs–H shell has no clear end, as the next distance after 3.389 Å is 3.670 Å.
A shell ends at the widest gap in its distances that begins within 1.35 times the shortest. For loose contacts a small change of structure can move that end far, so their counts and means can't be compared between polymorphs. The Hg–H contacts stop at 2.342 Å, and the next is at 2.824 Å.
No G(r) is given for neutrons, since the mean scattering length that divides it is near zero or isn't tabulated.
Hydrogen's ln β is rough, since it is first order in a mass that doubles.

Wall time and hardware
The phonons, the pair distributions and the neutron spectra together, in the learned potential, for S21 (34 atoms in the cell): 60 s on one H100 and 20 CPU cores, both shared with up to five other calculations.
